# The filling of voids for F2-1: TaVAu2O6

Its self-consistent runs, the preliminary ones and those for corrections included. Energies and band edges depend on the cutoff and k-points, and different programs and functionals share no zero
| Program | Functional | Cutoff (eV) | Cell | Å³/atom | k-points | Energy (eV) | Pressure (GPa) | Largest force (eV/Å) |
| --- | --- | --- | --- | --- | --- | --- | --- | --- |
| VASP | r2scan+rvv10 (spin) | 500 | Au4Ta2V2O12 | 13.321 | 9 | −439.16074 |  | 0.0461 |
| VASP | r2scan+rvv10 | 600 | Au4Ta2V2O12 | 13.315 | 9 | −439.21696 | 0.035 | 0.0102 |
| VASP | r2scan+rvv10 | 600 | Au4Ta2V2O12 | 13.315 | 33 | −439.21879 | −0.015 | 0.0092 |
| VASP | r2scan+rvv10 (spin) | 500 | Au4Ta2V2O12Li2 | 13.258 | 10 | −450.37584 |  | 2.2271 |
| VASP | r2scan+rvv10 (spin) | 600 | Au4Ta2V2O12Li2 | 12.590 | 10 | −451.26278 | −0.005 | 0.0152 |
| VASP | r2scan+rvv10 (spin) | 600 | Au4Ta2V2O12Li2 | 12.590 | 52 | −451.27497 | −0.098 | 0.0233 |
| VASP | r2scan+rvv10 (spin) | 500 | Au4Ta2V2O12Li2 | 13.516 | 8 | −450.19032 |  | 2.4052 |
| VASP | r2scan+rvv10 (spin) | 600 | Au4Ta2V2O12Li2 | 12.867 | 8 | −451.14073 | 0.025 | 0.0320 |
| VASP | r2scan+rvv10 (spin) | 600 | Au4Ta2V2O12Li2 | 12.867 | 26 | −451.17382 | −0.122 | 0.0516 |
| VASP | r2scan+rvv10 (spin) | 500 | Au4Ta2V2O12Li2 | 12.590 | 13 | −451.19943 |  | 0.0150 |
| VASP | r2scan+rvv10 (spin) | 600 | Au4Ta2V2O12Li2 | 12.592 | 26 | −451.27104 | −0.026 | 0.0069 |
| VASP | r2scan+rvv10 (spin) | 600 | Au4Ta2V2O12Li2 | 12.592 | 52 | −451.27511 | −0.091 | 0.0069 |
| VASP | r2scan+rvv10 | 500 | Au4Ta2V2O12Li2 | 12.592 | 21 | −450.32830 |  | 0.7412 |
| VASP | r2scan+rvv10 (spin) | 500 | Au4Ta2V2O12Li2 | 12.592 | 21 | −451.21377 |  | 0.0218 |
| VASP | r2scan+rvv10 (spin) | 500 | Au4Ta2V2O12Li2 | 12.592 | 21 | −451.22453 |  | 0.0247 |
| VASP | r2scan+rvv10 (spin) | 600 | Au4Ta2V2O12Li2 | 12.592 | 46 | −451.27484 | −0.084 | 0.0068 |
| VASP | r2scan+rvv10 (spin) | 600 | Au4Ta2V2O12Li2 | 12.592 | 46 | −451.28562 | −0.120 | 0.0258 |
| VASP | r2scan+rvv10 (spin) | 500 | Au4O6 | 13.332 | 12 | −233.86840 |  | 0.1084 |
| VASP | r2scan+rvv10 | 600 | Au4O6 | 12.980 | 10 | −233.91432 | 0.124 | 0.0066 |
| VASP | r2scan+rvv10 | 600 | Au4O6 | 12.980 | 44 | −233.91464 | 0.140 | 0.0081 |
| VASP | r2scan+rvv10 (spin) | 500 | Li2Ta6O16 | 11.402 | 9 | −478.60386 |  | 0.1551 |
| VASP | r2scan+rvv10 | 600 | Li2Ta6O16 | 11.325 | 8 | −478.65099 | −0.007 | 0.0216 |
| VASP | r2scan+rvv10 | 600 | Li2Ta6O16 | 11.325 | 27 | −478.65027 | 0.001 | 0.0215 |
| VASP | r2scan+rvv10 (spin) | 500 | Li6V2O8 | 10.429 | 12 | −143.33519 |  | 0.3984 |
| VASP | r2scan+rvv10 | 600 | Li6V2O8 | 10.380 | 10 | −143.42132 | −0.054 | 0.0225 |
| VASP | r2scan+rvv10 | 600 | Li6V2O8 | 10.380 | 30 | −143.42127 | −0.155 | 0.0227 |
| VASP | r2scan+rvv10 (spin) | 500 | Ta8V8O40 | 16.388 | 5 | −921.61437 |  | 0.3401 |
| VASP | r2scan+rvv10 | 600 | Ta8V8O40 | 15.836 | 4 | −921.91395 | −0.046 | 0.0164 |
| VASP | r2scan+rvv10 | 600 | Ta8V8O40 | 15.836 | 13 | −921.91415 | −0.034 | 0.0148 |
| VASP | r2scan+rvv10 (spin) | 500 | Li2Ta2O6 | 10.482 | 13 | −174.01628 |  | 0.1276 |
| VASP | r2scan+rvv10 | 600 | Li2Ta2O6 | 10.403 | 6 | −174.02608 | 0.022 | 0.0106 |
| VASP | r2scan+rvv10 | 600 | Li2Ta2O6 | 10.403 | 32 | −174.02976 | 0.020 | 0.0279 |
| VASP | r2scan+rvv10 (spin) | 500 | Li4V4O12 | 11.590 | 10 | −199.70364 |  | 0.6406 |
| VASP | r2scan+rvv10 | 600 | Li4V4O12 | 11.366 | 8 | −199.84135 | 0.001 | 0.0053 |
| VASP | r2scan+rvv10 | 600 | Li4V4O12 | 11.366 | 32 | −199.84174 | −0.054 | 0.0052 |
| VASP | r2scan+rvv10 (spin) | 500 | Ta9V1O25 | 13.617 | 6 | −723.97254 |  | 0.2615 |
| VASP | r2scan+rvv10 | 600 | Ta9V1O25 | 13.466 | 6 | −724.06853 | −0.059 | 0.0106 |
| VASP | r2scan+rvv10 | 600 | Ta9V1O25 | 13.466 | 12 | −724.06720 | 0.013 | 0.0119 |
| VASP | r2scan+rvv10 (spin) | 600 | Au4Ta2V2O12Li2 | 12.592 | 46 | −451.28562 | −0.140 | 0.0275 |
